# Phonons of AuBr3 in DFT: KY6AgAuBr21

Calculated with VASP (r²SCAN+rVV10) and phonopy.

## The displacements

| Run | Atom | Displacement (Å) | Energy above the undisplaced cell (meV) | Restoring force over displacement (eV/Å²) | Electronic steps |
| --- | --- | --- | --- | --- | --- |
| 1 | Au 1 | −0.0101 0.0000 0.0173 | 1.66 | 7.048 | 8 |
| 2 | Au 1 | −0.0161 0.0000 −0.0118 | 3.05 | 14.858 | 8 |
| 3 | Au 1 | 0.0000 −0.0200 0.0000 | 4.33 | 19.795 | 8 |
| 4 | Au 9 | −0.0101 0.0000 0.0173 | 1.08 | 6.976 | 8 |
| 5 | Au 9 | −0.0161 0.0000 −0.0118 | 2.57 | 14.680 | 8 |
| 6 | Au 9 | 0.0000 −0.0200 0.0000 | 3.39 | 19.648 | 8 |
| 7 | Br 17 | −0.0101 0.0000 0.0173 | 0.93 | 3.369 | 8 |
| 8 | Br 17 | −0.0161 0.0000 −0.0118 | 1.42 | 6.471 | 8 |
| 9 | Br 17 | 0.0000 −0.0200 0.0000 | 1.17 | 4.779 | 8 |
| 10 | Br 25 | −0.0101 0.0000 0.0173 | 0.20 | 1.975 | 8 |
| 11 | Br 25 | −0.0161 0.0000 −0.0118 | 0.56 | 3.571 | 8 |
| 12 | Br 25 | 0.0000 −0.0200 0.0000 | 1.10 | 8.162 | 8 |
| 13 | Br 33 | −0.0101 0.0000 0.0173 | 0.36 | 3.034 | 8 |
| 14 | Br 33 | −0.0161 0.0000 −0.0118 | 0.94 | 7.187 | 8 |
| 15 | Br 33 | 0.0000 −0.0200 0.0000 | 1.20 | 8.498 | 8 |
| 16 | Br 41 | −0.0101 0.0000 0.0173 | 0.21 | 1.924 | 8 |
| 17 | Br 41 | −0.0161 0.0000 −0.0118 | 0.85 | 4.005 | 8 |
| 18 | Br 41 | 0.0000 −0.0200 0.0000 | 1.51 | 8.768 | 8 |
| 19 | Br 49 | −0.0101 0.0000 0.0173 | 0.96 | 3.599 | 8 |
| 20 | Br 49 | −0.0161 0.0000 −0.0118 | 1.62 | 5.670 | 8 |
| 21 | Br 49 | 0.0000 −0.0200 0.0000 | 0.82 | 4.290 | 8 |
| 22 | Br 57 | −0.0101 0.0000 0.0173 | 0.67 | 2.782 | 8 |
| 23 | Br 57 | −0.0161 0.0000 −0.0118 | 2.18 | 7.609 | 8 |
| 24 | Br 57 | 0.0000 −0.0200 0.0000 | 1.90 | 8.544 | 8 |
| 25 | Au 1 | 0.0101 0.0000 −0.0173 | 1.22 | 7.089 | 8 |
| 26 | Au 1 | 0.0161 0.0000 0.0118 | 2.94 | 14.882 | 8 |
| 27 | Au 1 | 0.0000 0.0200 0.0000 | 3.66 | 19.938 | 8 |
| 28 | Au 9 | 0.0101 0.0000 −0.0173 | 1.76 | 6.964 | 8 |
| 29 | Au 9 | 0.0161 0.0000 0.0118 | 3.34 | 14.648 | 8 |
| 30 | Au 9 | 0.0000 0.0200 0.0000 | 4.44 | 19.432 | 8 |
| 31 | Br 17 | 0.0101 0.0000 −0.0173 | 0.47 | 3.364 | 8 |
| 32 | Br 17 | 0.0161 0.0000 0.0118 | 1.16 | 6.194 | 8 |
| 33 | Br 17 | 0.0000 0.0200 0.0000 | 0.79 | 4.784 | 8 |
| 34 | Br 25 | 0.0101 0.0000 −0.0173 | 0.64 | 1.963 | 8 |
| 35 | Br 25 | 0.0161 0.0000 0.0118 | 0.91 | 3.557 | 8 |
| 36 | Br 25 | 0.0000 0.0200 0.0000 | 2.32 | 8.713 | 8 |
| 37 | Br 33 | 0.0101 0.0000 −0.0173 | 0.91 | 3.096 | 8 |
| 38 | Br 33 | 0.0161 0.0000 0.0118 | 1.93 | 6.912 | 8 |
| 39 | Br 33 | 0.0000 0.0200 0.0000 | 2.32 | 8.862 | 8 |
| 40 | Br 41 | 0.0101 0.0000 −0.0173 | 0.60 | 1.903 | 8 |
| 41 | Br 41 | 0.0161 0.0000 0.0118 | 0.78 | 3.911 | 8 |
| 42 | Br 41 | 0.0000 0.0200 0.0000 | 2.15 | 9.310 | 8 |
| 43 | Br 49 | 0.0101 0.0000 −0.0173 | 0.53 | 3.612 | 8 |
| 44 | Br 49 | 0.0161 0.0000 0.0118 | 0.75 | 5.913 | 8 |
| 45 | Br 49 | 0.0000 0.0200 0.0000 | 0.95 | 4.333 | 8 |
| 46 | Br 57 | 0.0101 0.0000 −0.0173 | 0.48 | 2.772 | 8 |
| 47 | Br 57 | 0.0161 0.0000 0.0118 | 0.96 | 7.860 | 8 |
| 48 | Br 57 | 0.0000 0.0200 0.0000 | 1.50 | 8.260 | 8 |

## The run that the report quotes

```
DAV:   2    -0.142905632277E+04   -0.16086E-01   -0.60954E-01  5512   0.334E+00    0.844E+00
DAV:   3    -0.142905983251E+04   -0.35097E-02   -0.16009E-01  5376   0.163E+00    0.157E+00
DAV:   4    -0.142906018785E+04   -0.35534E-03   -0.14414E-02  5720   0.651E-01    0.308E-01
DAV:   5    -0.142905886852E+04    0.13193E-02   -0.46413E-03  5472   0.262E-01    0.159E-01
DAV:   6    -0.142905889117E+04   -0.22649E-04   -0.59881E-04  5600   0.101E-01    0.524E-02
DAV:   7    -0.142905889322E+04   -0.20421E-05   -0.55949E-05  4912   0.433E-02    0.313E-02
DAV:   8    -0.142905889228E+04    0.93671E-06   -0.89924E-06  2808   0.201E-02
   1 F= -.14290589E+04 E0= -.14290589E+04  d E =-.226779E-86
```

```
  FREE ENERGIE OF THE ION-ELECTRON SYSTEM (eV)
  ---------------------------------------------------
  free  energy   TOTEN  =     -1429.05889228 eV

  energy  without entropy=    -1429.05889228  energy(sigma->0) =    -1429.05889228
 POSITION                                       TOTAL-FORCE (eV/Angst)
 -----------------------------------------------------------------------------------
     -9.66803    -15.62660      1.47897        -0.061217      0.082478     -0.003573
     -2.94321    -15.62660      1.44751         0.016445      0.009501     -0.005885
     -8.47823     -5.47486     -4.84826        -0.013249      0.008733      0.005824
     -5.80980     -5.47486      2.04762        -0.013467      0.008298      0.005849
     -3.78161     -4.67689     -1.41605        -0.013208     -0.009078      0.005798
    -10.50643     -4.67689     -1.38459        -0.013126     -0.008980      0.005926
     -4.97140    -14.82864      4.91119         0.013058     -0.008787     -0.006123
     -7.63983    -14.82864     -1.98470         0.013262     -0.009442     -0.006891
     -6.34060    -16.51232      1.42020        -0.009334     -0.032588      0.003939
     -9.00902    -16.51232     -5.47569         0.047011      0.111027      0.008153
     -9.13723     -6.36058      2.10640         0.014830     -0.031208     -0.003915
     -2.41242     -6.36058      2.07493         0.015792     -0.030083     -0.003836
     -7.10904     -3.79117     -1.35728         0.015336      0.029594     -0.003969
     -4.44061     -3.79117      5.53861         0.015449      0.029811     -0.003923
     -4.31240    -13.94292     -2.04347        -0.014931      0.030539      0.004395
    -11.03722    -13.94292     -2.01201        -0.015382      0.030810      0.003046
     -5.82811    -18.14862      5.13900        -0.029656     -0.026656     -0.001627
     -8.49653    -18.14862     -1.75689        -0.029847     -0.026386     -0.001878
     -2.92491     -7.99688     -1.64386         0.029046     -0.027398      0.001874
     -9.64972     -7.99688     -1.61240         0.028810     -0.027116      0.001882
     -7.62153     -2.15487     -5.07608         0.028919      0.026809      0.001951
     -4.95310     -2.15487      1.81981         0.028670      0.026291      0.001980
    -10.52473    -12.30662      1.70678         0.035137      0.133207      0.005992
     -3.79991    -12.30662      1.67532        -0.028503      0.027461     -0.001687
     -2.55740     -1.28974     -1.57130        -0.003594     -0.015187      0.008185
     -9.28222     -1.28974     -1.53984        -0.003633     -0.015249      0.008376
     -6.19561    -11.44149      5.06643         0.003017     -0.016218     -0.008062
     -8.86404    -11.44149     -1.82946         0.003116     -0.016665     -0.008840
    -10.89223    -19.01375      1.63422         0.004327      0.019369     -0.008251
     -4.16741    -19.01375      1.60276         0.002859      0.016302     -0.008344
     -7.25402     -8.86201     -5.00351        -0.002646      0.017918      0.008440
     -4.58560     -8.86201      1.89238        -0.001610      0.016721      0.008376
     -5.93563     -0.47329     -1.70061         0.024316     -0.003959      0.003366
     -3.26720     -0.47329      5.19528         0.024320     -0.003993      0.003356
     -5.48581    -10.62504     -1.70014        -0.024296     -0.004124     -0.003825
    -12.21063    -10.62504     -1.66868        -0.024297     -0.004477     -0.002742
     -7.51400    -19.83020      1.76353        -0.024844      0.003762     -0.003462
    -10.18243    -19.83020     -5.13236        -0.025417      0.003365     -0.003429
     -7.96382     -9.67845      1.76307         0.023363      0.002627      0.003407
     -1.23901     -9.67845      1.73160         0.023517      0.005775      0.004108
     -5.08921    -17.39892     -2.11069         0.029319      0.009246      0.011590
    -11.81403    -17.39892     -2.07923         0.029580      0.008330      0.012264
     -6.33223     -7.24717     -1.29006        -0.028539      0.009208     -0.012033
     -3.66380     -7.24717      5.60583        -0.028521      0.009601     -0.012071
     -8.36042     -2.90458      2.17361        -0.028979     -0.009266     -0.012050
     -1.63561     -2.90458      2.14215        -0.029112     -0.010113     -0.011956
     -7.11740    -13.05632      1.35298         0.026626     -0.006819      0.012231
     -9.78583    -13.05632     -5.54290        -0.027026      0.039808      0.008850
     -7.72659    -14.42539     -5.41917         0.017460     -0.379562     -0.017963
     -5.05816    -14.44539      1.47672         0.009229      0.012131     -0.007937
    -10.41967     -4.29364      2.04987        -0.009951      0.017692      0.007793
     -3.69485     -4.29364      2.01841        -0.009647      0.018775      0.007948
     -5.72305     -5.85811      5.48209        -0.009538     -0.016633      0.007829
     -8.39147     -5.85811     -1.41380        -0.009527     -0.016383      0.007873
     -3.02996    -16.00985     -1.98695         0.009894     -0.017882     -0.008109
     -9.75478    -16.00985     -1.95549         0.010657     -0.018044     -0.007938
     -8.53708    -10.90490     -5.21790        -0.037711     -0.003453      0.004737
     -5.86866    -10.90490      1.67799        -0.026689     -0.030297      0.003319
     -9.60917     -0.75316      1.84861         0.026330     -0.026654     -0.004148
     -2.88435     -0.75316      1.81715         0.028177     -0.026723     -0.003964
     -4.91255     -9.39859      5.28082         0.026344      0.028247     -0.004273
     -7.58098     -9.39859     -1.61507         0.027103      0.028727     -0.003526
     -3.84046    -19.55033     -1.78568        -0.026817      0.028189      0.004003
    -10.56528    -19.55033     -1.75422        -0.027007      0.029073      0.003570
 -----------------------------------------------------------------------------------
    total drift:                               -0.000062     -0.001078      0.000200
```

## Frequencies at the wave vectors that the supercell holds, in THz

(0.500, 0.500, 0.000): 0.73 0.79 0.79 0.85 0.88 0.88 0.89 0.90 0.96 0.96 1.10 1.12 1.17 1.18 1.19 1.21 1.23 1.26 1.34 1.40 1.46 1.48 1.57 1.58 1.62 1.71 1.73 1.78 1.83 1.85 1.85 1.88 2.07 2.12 2.17 2.20 2.22 2.24 2.31 2.32 2.37 2.41 2.44 2.45 2.53 2.55 2.59 2.61 2.63 2.65 2.65 2.67 2.81 2.83 2.90 2.93 2.95 2.97 3.08 3.08 3.15 3.21 3.33 3.37 5.06 5.07 5.09 5.10 5.42 5.43 5.43 5.45 5.65 5.66 5.66 5.67 5.88 5.89 5.90 5.90 7.06 7.07 7.07 7.07 7.25 7.26 7.26 7.26 7.28 7.29 7.29 7.31 7.51 7.51 7.52 7.54
